# Phonons of SiPbO3 in DFT: Si4SnPbO12

Calculated with VASP (r²SCAN+rVV10) and phonopy.

## The displacements

| Run | Atom | Displacement (Å) | Energy above the undisplaced cell (meV) | Restoring force over displacement (eV/Å²) | Electronic steps |
| --- | --- | --- | --- | --- | --- |
| 1 | O 1 | 0.0000 −0.0200 0.0000 | 4.18 | 14.594 | 10 |
| 2 | O 1 | −0.0200 0.0000 −0.0000 | 3.33 | 9.727 | 10 |
| 3 | O 1 | −0.0078 0.0000 −0.0184 | 6.65 | 25.477 | 10 |
| 4 | O 5 | 0.0000 −0.0200 0.0000 | 6.82 | 26.920 | 10 |
| 5 | O 5 | −0.0200 0.0000 −0.0000 | 4.25 | 15.375 | 10 |
| 6 | O 5 | −0.0078 0.0000 −0.0184 | 2.10 | 4.689 | 10 |
| 7 | O 9 | 0.0000 −0.0200 0.0000 | 5.70 | 21.791 | 10 |
| 8 | O 9 | −0.0200 0.0000 −0.0000 | 4.19 | 13.893 | 10 |
| 9 | O 9 | −0.0078 0.0000 −0.0184 | 5.89 | 22.237 | 10 |
| 10 | O 13 | 0.0000 −0.0200 0.0000 | 3.58 | 12.095 | 10 |
| 11 | O 13 | −0.0200 0.0000 −0.0000 | 4.23 | 15.725 | 10 |
| 12 | O 13 | −0.0078 0.0000 −0.0184 | 3.32 | 11.081 | 10 |
| 13 | O 15 | 0.0000 −0.0200 0.0000 | 4.81 | 16.160 | 10 |
| 14 | O 15 | −0.0200 0.0000 −0.0000 | 6.09 | 24.704 | 10 |
| 15 | O 15 | −0.0078 0.0000 −0.0184 | 9.44 | 40.747 | 10 |
| 16 | O 17 | 0.0000 −0.0200 0.0000 | 6.37 | 25.375 | 10 |
| 17 | O 17 | −0.0200 0.0000 −0.0000 | 4.09 | 14.543 | 10 |
| 18 | O 17 | −0.0078 0.0000 −0.0184 | 4.61 | 17.591 | 10 |
| 19 | O 21 | 0.0000 −0.0200 0.0000 | 5.60 | 20.857 | 10 |
| 20 | O 21 | −0.0200 0.0000 −0.0000 | 5.49 | 20.982 | 10 |
| 21 | O 21 | −0.0078 0.0000 −0.0184 | 2.46 | 5.155 | 10 |
| 22 | O 25 | 0.0000 −0.0200 0.0000 | 4.07 | 14.023 | 10 |
| 23 | O 25 | −0.0200 0.0000 −0.0000 | 5.18 | 19.499 | 10 |
| 24 | O 25 | −0.0078 0.0000 −0.0184 | 11.08 | 49.061 | 10 |
| 25 | O 27 | −0.0169 −0.0106 −0.0000 | 5.80 | 22.519 | 10 |
| 26 | O 27 | −0.0078 0.0000 −0.0184 | 3.96 | 13.426 | 10 |
| 27 | O 29 | 0.0000 −0.0200 0.0000 | 5.15 | 18.922 | 10 |
| 28 | O 29 | −0.0200 0.0000 −0.0000 | 7.46 | 30.383 | 10 |
| 29 | O 29 | −0.0078 0.0000 −0.0184 | 2.75 | 7.567 | 10 |
| 30 | Si 37 | 0.0000 −0.0200 0.0000 | 10.69 | 48.043 | 10 |
| 31 | Si 37 | −0.0200 0.0000 −0.0000 | 9.97 | 43.639 | 10 |
| 32 | Si 37 | −0.0078 0.0000 −0.0184 | 10.22 | 45.379 | 10 |
| 33 | Si 41 | 0.0000 −0.0200 0.0000 | 10.94 | 48.140 | 10 |
| 34 | Si 41 | −0.0200 0.0000 −0.0000 | 9.55 | 41.041 | 10 |
| 35 | Si 41 | −0.0078 0.0000 −0.0184 | 9.85 | 43.153 | 10 |
| 36 | Si 45 | 0.0000 −0.0200 0.0000 | 10.72 | 47.795 | 10 |
| 37 | Si 45 | −0.0200 0.0000 −0.0000 | 10.47 | 45.255 | 10 |
| 38 | Si 45 | −0.0078 0.0000 −0.0184 | 10.01 | 43.666 | 10 |
| 39 | Pb 49 | 0.0000 −0.0200 0.0000 | 2.52 | 5.759 | 10 |
| 40 | Pb 49 | −0.0200 0.0000 −0.0000 | 2.92 | 7.885 | 10 |
| 41 | Pb 49 | −0.0078 0.0000 −0.0184 | 2.66 | 6.144 | 10 |
| 42 | Pb 53 | 0.0000 −0.0200 0.0000 | 2.32 | 6.046 | 10 |
| 43 | Pb 53 | −0.0200 0.0000 −0.0000 | 3.53 | 12.505 | 10 |
| 44 | Pb 53 | −0.0078 0.0000 −0.0184 | 3.08 | 9.298 | 10 |
| 45 | Pb 57 | 0.0000 −0.0200 0.0000 | 1.81 | 4.135 | 10 |
| 46 | Pb 57 | −0.0200 0.0000 −0.0000 | 2.60 | 6.355 | 10 |
| 47 | Pb 57 | −0.0078 0.0000 −0.0184 | 3.21 | 10.141 | 10 |
| 48 | O 1 | 0.0000 0.0200 0.0000 | 4.18 | 14.487 | 10 |
| 49 | O 1 | 0.0200 0.0000 0.0000 | 3.09 | 9.540 | 10 |
| 50 | O 1 | 0.0078 0.0000 0.0184 | 6.43 | 27.128 | 10 |
| 51 | O 5 | 0.0000 0.0200 0.0000 | 6.86 | 28.726 | 10 |
| 52 | O 5 | 0.0200 0.0000 0.0000 | 4.57 | 15.885 | 10 |
| 53 | O 5 | 0.0078 0.0000 0.0184 | 2.32 | 4.611 | 10 |
| 54 | O 9 | 0.0000 0.0200 0.0000 | 5.32 | 20.544 | 10 |
| 55 | O 9 | 0.0200 0.0000 0.0000 | 3.89 | 13.680 | 10 |
| 56 | O 9 | 0.0078 0.0000 0.0184 | 5.55 | 22.160 | 10 |
| 57 | O 13 | 0.0000 0.0200 0.0000 | 3.81 | 12.093 | 10 |
| 58 | O 13 | 0.0200 0.0000 0.0000 | 4.53 | 15.260 | 10 |
| 59 | O 13 | 0.0078 0.0000 0.0184 | 3.58 | 10.602 | 10 |
| 60 | O 15 | 0.0000 0.0200 0.0000 | 4.19 | 16.035 | 10 |
| 61 | O 15 | 0.0200 0.0000 0.0000 | 6.32 | 24.531 | 10 |
| 62 | O 15 | 0.0078 0.0000 0.0184 | 9.63 | 41.851 | 10 |
| 63 | O 17 | 0.0000 0.0200 0.0000 | 6.08 | 24.062 | 10 |
| 64 | O 17 | 0.0200 0.0000 0.0000 | 4.34 | 14.826 | 10 |
| 65 | O 17 | 0.0078 0.0000 0.0184 | 4.99 | 17.635 | 10 |
| 66 | O 21 | 0.0000 0.0200 0.0000 | 5.46 | 21.656 | 10 |
| 67 | O 21 | 0.0200 0.0000 0.0000 | 5.45 | 20.919 | 10 |
| 68 | O 21 | 0.0078 0.0000 0.0184 | 2.17 | 5.134 | 10 |
| 69 | O 27 | 0.0169 0.0106 0.0000 | 5.54 | 21.326 | 10 |
| 70 | O 29 | 0.0000 0.0200 0.0000 | 5.15 | 19.872 | 10 |
| 71 | O 29 | 0.0200 0.0000 0.0000 | 7.07 | 29.450 | 10 |
| 72 | O 29 | 0.0078 0.0000 0.0184 | 2.83 | 7.580 | 10 |
| 73 | Si 37 | 0.0000 0.0200 0.0000 | 10.82 | 46.764 | 10 |
| 74 | Si 37 | 0.0200 0.0000 0.0000 | 9.91 | 42.970 | 10 |
| 75 | Si 37 | 0.0078 0.0000 0.0184 | 10.36 | 44.788 | 10 |
| 76 | Si 41 | 0.0000 0.0200 0.0000 | 10.84 | 47.951 | 10 |
| 77 | Si 41 | 0.0200 0.0000 0.0000 | 9.47 | 41.234 | 10 |
| 78 | Si 41 | 0.0078 0.0000 0.0184 | 10.35 | 45.049 | 10 |
| 79 | Si 45 | 0.0000 0.0200 0.0000 | 11.05 | 48.239 | 10 |
| 80 | Si 45 | 0.0200 0.0000 0.0000 | 10.14 | 45.023 | 10 |
| 81 | Si 45 | 0.0078 0.0000 0.0184 | 9.59 | 41.537 | 10 |
| 82 | Pb 49 | 0.0000 0.0200 0.0000 | 2.33 | 5.719 | 10 |
| 83 | Pb 49 | 0.0200 0.0000 0.0000 | 2.68 | 7.333 | 10 |
| 84 | Pb 49 | 0.0078 0.0000 0.0184 | 2.43 | 6.507 | 10 |
| 85 | Pb 53 | 0.0000 0.0200 0.0000 | 2.67 | 6.026 | 10 |
| 86 | Pb 53 | 0.0200 0.0000 0.0000 | 3.92 | 11.898 | 10 |
| 87 | Pb 53 | 0.0078 0.0000 0.0184 | 3.08 | 8.706 | 10 |
| 88 | Pb 57 | 0.0000 0.0200 0.0000 | 2.44 | 4.293 | 10 |
| 89 | Pb 57 | 0.0200 0.0000 0.0000 | 2.56 | 6.589 | 10 |
| 90 | Pb 57 | 0.0078 0.0000 0.0184 | 3.53 | 10.705 | 10 |
| 91 | O 25 | 0.0000 0.0200 0.0000 | 4.07 | 14.022 | 10 |
| 92 | O 25 | 0.0200 0.0000 0.0000 | 5.18 | 19.498 | 10 |
| 93 | O 25 | 0.0078 0.0000 0.0184 | 11.08 | 49.061 | 10 |
| 94 | O 27 | 0.0078 0.0000 0.0184 | 3.96 | 13.425 | 10 |

## The run that the report quotes

```
DAV:   4    -0.112274113317E+04    0.25025E-01   -0.46238E-01  8112   0.311E+00    0.139E+00
DAV:   5    -0.112272529777E+04    0.15835E-01   -0.62219E-02  8048   0.108E+00    0.134E-01
DAV:   6    -0.112272562227E+04   -0.32450E-03   -0.62245E-03  8176   0.301E-01    0.918E-02
DAV:   7    -0.112272564144E+04   -0.19175E-04   -0.32624E-04  7640   0.884E-02    0.604E-02
DAV:   8    -0.112272562373E+04    0.17718E-04   -0.75157E-05  7120   0.495E-02    0.223E-02
DAV:   9    -0.112272562312E+04    0.60823E-06   -0.48284E-05  7120   0.294E-02    0.914E-03
DAV:  10    -0.112272562299E+04    0.13078E-06   -0.31966E-06  3200   0.149E-02
   1 F= -.11227256E+04 E0= -.11227256E+04  d E =-.165011E-53
```

```
  FREE ENERGIE OF THE ION-ELECTRON SYSTEM (eV)
  ---------------------------------------------------
  free  energy   TOTEN  =     -1122.72562299 eV

  energy  without entropy=    -1122.72562299  energy(sigma->0) =    -1122.72562299
 POSITION                                       TOTAL-FORCE (eV/Angst)
 -----------------------------------------------------------------------------------
     -8.68184     -0.35228     -1.63296         0.011364     -0.000670      0.017168
    -10.43056     -0.35228     -3.99388        -0.003251      0.000615     -0.009150
     -7.23404     -6.65520     -9.59776        -0.016339      0.003870     -0.002060
     -5.48532     -6.65520     -7.23684        -0.003839      0.001121      0.010231
     -7.41940     -2.61570     -0.94237        -0.010623      0.014316     -0.003359
    -11.69300     -2.61570     -4.68447         0.008230      0.004255      0.004308
     -8.49648     -4.39178    -10.28835         0.005018     -0.017943      0.004739
     -4.22288     -4.39178     -6.54625        -0.008897     -0.006511     -0.003070
     -6.30635     -2.97358     -3.69421         0.002089      0.002839      0.000925
     -1.65159     -2.97358     -1.92115        -0.005963      0.003948     -0.007210
     -9.60954     -4.03390     -7.53651        -0.005773     -0.017885     -0.004828
    -14.26429     -4.03390     -9.30958         0.006643     -0.007580      0.005275
     -7.78266     -1.99769     -7.81677        -0.006852     -0.000243      0.004778
     -4.93670     -1.99769     -9.01783         0.014808     -0.004350      0.007166
    -11.87163     -0.35517    -10.73531        -0.066831      0.119147     -0.079101
     -8.13322     -5.00979     -3.41395         0.009318      0.004937      0.005077
    -10.15753     -6.61630     -8.84623         0.171049      0.364201      0.145937
    -13.71629     -6.61630     -7.99985         0.000022      0.015360      0.004778
     -5.75835     -0.39118     -2.38449         0.003490     -0.000305      0.010605
     -2.19959     -0.39118     -3.23087        -0.005244     -0.002053     -0.007026
     -9.90673     -2.02567    -10.02050        -0.176928      0.275520      0.102467
    -13.96709     -2.02567     -6.82559        -0.011032      0.002628      0.000416
     -6.00915     -4.98181     -1.21022        -0.000922     -0.012168     -0.005153
     -1.94879     -4.98181     -4.40514         0.000923     -0.007043      0.008107
      0.00000     -3.50374      0.00000         0.003021     -0.001317     -0.001250
     -7.95794     -3.50374     -5.61536        -0.000458     -0.002595     -0.000179
     -3.97897     -5.41483     -2.80768        -0.001170      0.001865      0.001809
    -11.93691     -1.59265     -8.42304         0.085350      0.129219     -0.093149
     -1.75236     -5.35490     -0.55758         0.004043      0.000911     -0.002875
     -6.20558     -5.35490     -5.05779        -0.008739      0.001834      0.002718
    -14.16352     -1.65258    -10.67315         0.002876      0.005046     -0.000888
     -9.71031     -1.65258     -6.17294         0.009249     -0.000729     -0.003373
     -3.91369     -6.65231     -5.11995        -0.007791     -0.014910      0.000789
     -4.04425     -6.65231     -0.49541         0.001474     -0.014390      0.004977
    -12.00219     -0.35517     -6.11077         0.009778      0.024850      0.010112
    -10.97918     -5.00979     -2.21289        -0.008465      0.005380     -0.004945
     -8.13058     -1.27254     -0.41687        -0.011282     -0.036665     -0.006366
    -10.98182     -1.27254     -5.20997        -0.003372     -0.008145      0.001066
     -7.78530     -5.73493    -10.81385         0.012487      0.018481     -0.002793
     -4.93406     -5.73493     -6.02075         0.003556      0.009651     -0.003050
     -8.79197     -2.84232     -6.85383        -0.001420      0.008266     -0.015250
    -15.08186     -2.84232     -9.99225        -0.004883      0.002462      0.010102
     -7.12392     -4.16516     -4.37689        -0.002054      0.002864      0.008063
     -0.83403     -4.16516     -1.23847         0.002804      0.001954     -0.004876
    -10.90904     -0.85300     -9.49701        -0.026537     -0.971986     -0.096805
    -12.96478     -0.87300     -7.34907         0.012382     -0.039550     -0.021218
     -5.00684     -6.13448     -1.73371        -0.005363      0.011458     -0.010465
     -2.95110     -6.13448     -3.88165         0.008714      0.007077     -0.000588
     -7.57990     -2.11580    -10.13450        -0.032008      0.001883      0.001062
     -5.13947     -2.11580     -6.70010        -0.000992      0.002373     -0.006329
     -8.33599     -4.89168     -1.09623        -0.006962      0.000709     -0.007197
    -10.77642     -4.89168     -4.53062         0.002417     -0.003397      0.005743
     -5.26975     -2.69554     -1.68902        -0.004014     -0.004835      0.019587
     -2.68819     -2.69554     -3.92634         0.010642     -0.008648     -0.003757
    -10.64613     -4.31194     -9.54170         0.012091      0.124635     -0.012993
    -13.22769     -4.31194     -7.30438        -0.011115      0.018073      0.002543
     -7.64450     -0.46873     -3.69116         0.002035     -0.016085     -0.007708
    -11.46790     -0.46873     -1.93568        -0.003537     -0.016238      0.007344
     -8.27139     -6.53875     -7.53956         0.043540      0.011198      0.026797
     -4.44798     -6.53875     -9.29504         0.003242      0.013295     -0.007680
 -----------------------------------------------------------------------------------
    total drift:                               -0.000176     -0.000104      0.000029
```

## Frequencies at the wave vectors that the supercell holds, in THz

Further known sources of error: the phonons' missing dipole–dipole term.
